# A search for the whole electrode reaction for S58: Si3SnHgSe9

Its self-consistent runs, the preliminary ones and those for corrections included. Energies and band edges depend on the cutoff and k-points, and different programs and functionals share no zero
| Program | Functional | Cutoff (eV) | Cell | Å³/atom | k-points | Energy (eV) | Pressure (GPa) | Largest force (eV/Å) |
| --- | --- | --- | --- | --- | --- | --- | --- | --- |
| VASP | r2scan+rvv10 (spin) | 500 | Si4Se8 | 28.550 | 8 | −154.07810 |  | 0.0555 |
| VASP | r2scan+rvv10 | 600 | Si4Se8 | 26.765 | 6 | −154.13678 | 0.025 | 0.0063 |
| VASP | r2scan+rvv10 | 600 | Si4Se8 | 26.777 | 6 | −154.13682 | −0.002 | 0.0021 |
| VASP | r2scan+rvv10 | 600 | Si4Se8 | 26.777 | 24 | −154.15525 | 0.006 | 0.0140 |
| VASP | r2scan+rvv10 (spin) | 500 | Sn1Se2 | 27.707 | 12 | −53.91321 |  | 0.0283 |
| VASP | r2scan+rvv10 | 600 | Sn1Se2 | 26.732 | 9 | −53.85900 | −0.029 | 0.0007 |
| VASP | r2scan+rvv10 | 600 | Sn1Se2 | 26.574 | 12 | −53.92648 | −0.044 | 0.0052 |
| VASP | r2scan+rvv10 | 600 | Sn1Se2 | 26.574 | 38 | −53.95808 | −0.121 | 0.0318 |
| VASP | r2scan+rvv10 (spin) | 500 | Si1Hg2Se4 | 26.469 | 8 | −165.26540 |  | 0.0173 |
| VASP | r2scan+rvv10 | 600 | Si1Hg2Se4 | 26.104 | 5 | −165.10956 | −0.000 | 0.0024 |
| VASP | r2scan+rvv10 | 600 | Si1Hg2Se4 | 26.104 | 24 | −165.30239 | −0.265 | 0.0985 |
| VASP | r2scan+rvv10 (spin) | 500 | Si2Se4 | 31.674 | 8 | −76.92326 |  | 0.0597 |
| VASP | r2scan+rvv10 | 600 | Si2Se4 | 28.003 | 8 | −76.99636 | 0.027 | 0.0018 |
| VASP | r2scan+rvv10 | 600 | Si2Se4 | 28.027 | 8 | −76.99661 | 0.007 | 0.0023 |
| VASP | r2scan+rvv10 | 600 | Si2Se4 | 28.027 | 27 | −76.99295 | 0.039 | 0.0080 |
| VASP | r2scan+rvv10 (spin) | 500 | Li3Hg1 | 17.050 | 12 | −61.99606 |  | 0.0000 |
| VASP | r2scan+rvv10 | 600 | Li3Hg1 | 17.019 | 18 | −61.98620 | 0.031 | 0.0000 |
| VASP | r2scan+rvv10 | 600 | Li3Hg1 | 17.032 | 18 | −61.98630 | 0.006 | 0.0000 |
| VASP | r2scan+rvv10 | 600 | Li3Hg1 | 17.032 | 163 | −61.97760 | −0.168 | 0.0000 |
| VASP | r2scan+rvv10 (spin) | 500 | Li2Se1 | 17.959 | 10 | −26.54861 |  | 0.0000 |
| VASP | r2scan+rvv10 | 600 | Li2Se1 | 17.710 | 8 | −26.54874 | −0.004 | 0.0000 |
| VASP | r2scan+rvv10 | 600 | Li2Se1 | 17.710 | 20 | −26.55889 | −0.231 | 0.0000 |
| VASP | r2scan+rvv10 (spin) | 500 | Li30Si8 | 15.609 | 3 | −200.65384 |  | 0.0386 |
| VASP | r2scan+rvv10 | 600 | Li30Si8 | 15.679 | 4 | −200.87439 | 0.052 | 0.0097 |
| VASP | r2scan+rvv10 | 600 | Li30Si8 | 15.679 | 10 | −200.82317 | −0.058 | 0.0156 |
| VASP | r2scan+rvv10 (spin) | 500 | Li30Sn8 | 18.597 | 3 | −331.44023 |  | 0.0499 |
| VASP | r2scan+rvv10 | 600 | Li30Sn8 | 18.611 | 4 | −331.71200 | 0.066 | 0.0054 |
| VASP | r2scan+rvv10 | 600 | Li30Sn8 | 18.611 | 8 | −331.67468 | −0.026 | 0.0120 |
| VASP | r2scan+rvv10 (spin) | 500 | Hg2Li4 | 17.205 | 18 | −115.52714 |  | 0.0634 |
| VASP | r2scan+rvv10 | 600 | Hg2Li4 | 17.057 | 22 | −115.54976 | −0.008 | 0.0171 |
| VASP | r2scan+rvv10 (spin) | 500 | Hg2Li4 | 17.057 | 50 | −115.52655 |  | 0.0077 |
| VASP | r2scan+rvv10 | 500 | Hg2Li4 | 17.057 | 50 | −115.52655 |  | 0.0080 |
| VASP | r2scan+rvv10 | 600 | Hg2Li4 | 17.057 | 92 | −115.57102 | −0.186 | 0.0318 |
| VASP | r2scan+rvv10 (spin) | 500 | Li26Si8 | 15.489 | 6 | −184.05592 |  | 0.1168 |
| VASP | r2scan+rvv10 | 600 | Li26Si8 | 15.525 | 8 | −184.28202 | 0.025 | 0.0226 |
| VASP | r2scan+rvv10 | 600 | Li26Si8 | 15.525 | 24 | −184.24967 | −0.074 | 0.0498 |
